# A swap for F1-1: MgHg2B12O21

Its self-consistent runs, the preliminary ones and those for corrections included. Energies and band edges depend on the cutoff and k-points, and different programs and functionals share no zero. A gap that is reported also takes in k-points off these meshes
| Program | Functional | Cutoff (eV) | Cell | Å³/atom | k-points | Energy (eV) | Band edges on its mesh (eV) | Pressure (GPa) | Largest force (eV/Å) |
| --- | --- | --- | --- | --- | --- | --- | --- | --- | --- |
| Our DFT code | r2scan+rvv10 | 500 | Mg1Hg2B12O21 | 10.569 | 19 | −43415.84997 | 4.0989 6.8526 | 0.227 | 0.0882 |
| Our DFT code | r2scan+rvv10 | 500 | Mg1Hg2B12O21 | 10.572 | 19 | −43415.85141 | 4.0962 6.8388 | −0.004 | 0.0048 |
| Our DFT code | r2scan+rvv10 | 500 | Mg1Hg2B12O21 | 10.572 | 58 | −43415.85138 | 4.0962 6.8389 | −0.003 | 0.0045 |
| Our DFT code | r2scan+rvv10 | 500 | Mg3Hg6B36O63 | 10.572 | 6 | −130246.73928 | 4.0692 6.7879 | 0.180 | 0.0219 |
| Our DFT code | r2scan+rvv10 (spin) | 500 | Mg3Hg6B36O63 | 10.572 | 6 | −130246.73928 | 4.0692 6.7879 | 0.180 | 0.0218 |
| Our DFT code | r2scan+rvv10 | 500 | Hg6Mg3B36O63 | 10.572 | 6 | −130246.62231 | 4.0424 6.8148 | 0.556 | 0.0048 |
| Our DFT code | r2scan+rvv10 (spin) | 500 | Hg6Mg3B36O63 | 10.572 | 6 | −130246.62231 | 4.0424 6.8148 | 0.556 | 0.0049 |
| Our DFT code | r2scan+rvv10 | 500 | Hg6Mg3B36O63 | 10.572 | 6 | −130246.08053 | 4.1902 6.9033 | 0.653 | 0.0142 |
| Our DFT code | r2scan+rvv10 (spin) | 500 | Hg6Mg3B36O63 | 10.572 | 6 | −130246.08053 | 4.1902 6.9033 | 0.653 | 0.0142 |
| Our DFT code | r2scan+rvv10 | 500 | Mg1Hg2B12O21 | 10.572 | 28 | −43415.85137 | 4.0962 6.8389 | −0.003 | 0.0045 |
| Our DFT code | r2scan+rvv10 | 500 | Mg1Hg2B12O21 | 10.572 | 19 | −43415.85141 | 4.0962 6.8389 |  |  |
| Our DFT code | r2scan+rvv10 | 500 | Mg1Hg2B12O21 | 10.572 | 14 | −43415.85132 | 4.0962 6.8388 | −0.004 | 0.0045 |
| Our DFT code | r2scan+rvv10 | 500 | Mg3Hg6B36O63 | 10.572 | 10 | −130246.73943 | 4.0684 6.7879 | 0.180 | 0.0220 |
| Our DFT code | r2scan+rvv10 | 500 | Hg6Mg3B36O63 | 10.572 | 10 | −130246.62245 | 4.0383 6.8148 | 0.556 | 0.0048 |
| Our DFT code | r2scan+rvv10 | 500 | Mg3Hg6B36O63 | 10.572 | 6 | −130247.55331 | 4.0975 6.8408 | 0.004 | 0.0146 |
| Our DFT code | r2scan+rvv10 | 500 | Mg3Hg6B36O63 | 10.572 | 10 | −130247.55345 | 4.0975 6.8408 | 0.005 | 0.0146 |
